# A search for the first reaction for S10: Rb9Ca5Sn4H27

Its self-consistent runs, the preliminary ones and those for corrections included. Energies and band edges depend on the cutoff and k-points, and different programs and functionals share no zero
| Program | Functional | Cutoff (eV) | Cell | Å³/atom | k-points | Energy (eV) | Pressure (GPa) | Largest force (eV/Å) |
| --- | --- | --- | --- | --- | --- | --- | --- | --- |
| VASP | r2scan+rvv10 (spin) | 500 | H2 | 11.780 | 30 | −6.81535 |  | 0.0908 |
| VASP | r2scan+rvv10 | 600 | H2 | 12.342 | 18 | −6.82594 | −0.005 | 0.0026 |
| VASP | r2scan+rvv10 | 600 | H2 | 92.853 | 18 | −6.81724 | 0.263 | 0.1970 |
| VASP | r2scan+rvv10 | 600 | H2 | 10.020 | 6 | −6.82759 | 0.105 | 0.0569 |
| VASP | r2scan+rvv10 | 600 | H2 | 15.795 | 22 | −6.82385 | 0.030 | 0.0083 |
| VASP | r2scan+rvv10 | 600 | H2 | 11.696 | 18 | −6.82570 | −0.004 | 0.0037 |
| VASP | r2scan+rvv10 (spin) | 500 | Ca4H8 | 11.866 | 12 | −82.35192 |  | 0.0374 |
| VASP | r2scan+rvv10 | 600 | Ca4H8 | 11.652 | 10 | −82.40991 | 0.017 | 0.0058 |
| VASP | r2scan+rvv10 | 600 | Ca4H8 | 11.652 | 36 | −82.40979 | −0.109 | 0.0057 |
| VASP | r2scan+rvv10 (spin) | 500 | Rb1H1 | 27.110 | 10 | −19.82730 |  | 0.0000 |
| VASP | r2scan+rvv10 | 600 | Rb1H1 | 26.405 | 8 | −19.82993 | 0.004 | 0.0000 |
| VASP | r2scan+rvv10 | 600 | Rb1H1 | 26.405 | 20 | −19.83082 | −0.021 | 0.0000 |
| VASP | r2scan+rvv10 (spin) | 500 | Rb2Sn2H2 | 30.813 | 11 | −88.75817 |  | 0.1620 |
| VASP | r2scan+rvv10 | 600 | Rb2Sn2H2 | 29.780 | 11 | −88.78996 | 0.002 | 0.0049 |
| VASP | r2scan+rvv10 | 600 | Rb2Sn2H2 | 29.780 | 40 | −88.83087 | −0.031 | 0.0279 |
| VASP | r2scan+rvv10 (spin) | 500 | H4 | 13.946 | 24 | −13.63070 |  | 0.0919 |
| VASP | r2scan+rvv10 | 600 | H4 | 11.518 | 16 | −13.65658 | 0.007 | 0.0061 |
| VASP | r2scan+rvv10 | 600 | H4 | 12.527 | 18 | −13.65718 | −0.003 | 0.0024 |
| VASP | r2scan+rvv10 | 600 | H4 | 12.527 | 80 | −13.65719 | −0.222 | 0.0023 |
| VASP | r2scan+rvv10 (spin) | 500 | Ca4H8 | 11.753 | 12 | −82.35565 |  | 0.0191 |
| VASP | r2scan+rvv10 | 600 | Ca4H8 | 11.653 | 10 | −82.40996 | −0.007 | 0.0045 |
| VASP | r2scan+rvv10 | 600 | Ca4H8 | 11.653 | 36 | −82.40974 | −0.120 | 0.0043 |
| VASP | r2scan+rvv10 (spin) | 500 | In2P6 | 20.422 | 8 | −98.84855 |  | 0.1551 |
| VASP | r2scan+rvv10 | 600 | In2P6 | 20.115 | 12 | −98.85451 | 0.004 | 0.0146 |
| VASP | r2scan+rvv10 | 600 | In2P6 | 20.115 | 43 | −98.89200 | −0.147 | 0.0303 |
| VASP | r2scan+rvv10 (spin) | 500 | In1P1 | 25.702 | 10 | −31.77505 |  | 0.0000 |
| VASP | r2scan+rvv10 | 600 | In1P1 | 25.498 | 10 | −31.77584 | −0.017 | 0.0000 |
| VASP | r2scan+rvv10 | 600 | In1P1 | 25.498 | 20 | −31.80353 | −0.022 | 0.0000 |
| VASP | r2scan+rvv10 (spin) | 500 | In2P2 | 25.713 | 10 | −63.55590 |  | 0.0215 |
| VASP | r2scan+rvv10 | 600 | In2P2 | 25.526 | 8 | −63.48543 | −0.017 | 0.0019 |
| VASP | r2scan+rvv10 | 600 | In2P2 | 25.526 | 24 | −63.59063 | −0.102 | 0.0182 |
| VASP | r2scan+rvv10 (spin) | 500 | In1P1 | 20.687 | 10 | −31.31084 |  | 0.0000 |
| VASP | r2scan+rvv10 | 600 | In1P1 | 20.554 | 22 | −31.34427 | −0.024 | 0.0000 |
| VASP | r2scan+rvv10 | 600 | In1P1 | 20.554 | 104 | −31.33433 | −0.075 | 0.0000 |
| VASP | r2scan+rvv10 (spin) | 500 | H4In2Rb2 | 23.467 | 12 | −91.71240 |  | 0.0789 |
| VASP | r2scan+rvv10 | 600 | H4In2Rb2 | 23.047 | 7 | −91.70466 | −0.013 | 0.0077 |
| VASP | r2scan+rvv10 | 600 | H4In2Rb2 | 23.047 | 27 | −91.75193 | −0.022 | 0.0145 |
| VASP | r2scan+rvv10 (spin) | 500 | Rb2P2H4 | 22.895 | 12 | −65.93598 |  | 0.0938 |
| VASP | r2scan+rvv10 | 600 | Rb2P2H4 | 21.745 | 8 | −65.96886 | 0.008 | 0.0051 |
| VASP | r2scan+rvv10 | 600 | Rb2P2H4 | 21.745 | 44 | −65.97450 | −0.039 | 0.0044 |
| VASP | r2scan+rvv10 (spin) | 500 | Rb16Sn16 | 42.200 | 3 | −654.99386 |  | 0.0472 |
| VASP | r2scan+rvv10 | 600 | Rb16Sn16 | 41.201 | 3 | −654.89719 | −0.029 | 0.0085 |
| VASP | r2scan+rvv10 | 600 | Rb16Sn16 | 41.201 | 5 | −655.07692 | −0.013 | 0.0304 |
| VASP | r2scan+rvv10 (spin) | 500 | H4Rb8P4 | 33.429 | 6 | −183.00722 |  | 0.1067 |
| VASP | r2scan+rvv10 | 600 | H4Rb8P4 | 33.274 | 5 | −183.02722 | −0.005 | 0.0088 |
| VASP | r2scan+rvv10 | 600 | H4Rb8P4 | 33.274 | 16 | −183.03375 | −0.012 | 0.0082 |
| VASP | r2scan+rvv10 (spin) | 500 | In2Rb2P2 | 29.087 | 12 | −97.09062 |  | 0.0876 |
| VASP | r2scan+rvv10 | 600 | In2Rb2P2 | 28.448 | 12 | −97.10543 | −0.002 | 0.0192 |
| VASP | r2scan+rvv10 | 600 | In2Rb2P2 | 28.448 | 35 | −97.12138 | 0.004 | 0.0223 |
